# A swap for S2: Ga2Ir3Pb3O12

Its self-consistent runs, the preliminary ones and those for corrections included. Energies and band edges depend on the cutoff and k-points, and different programs and functionals share no zero
| Program | Functional | Cutoff (eV) | Cell | Å³/atom | k-points | Energy (eV) | Pressure (GPa) | Largest force (eV/Å) |
| --- | --- | --- | --- | --- | --- | --- | --- | --- |
| Our DFT code | r2scan+rvv10 | 500 | Pb3Ga2Ir3O12 | 12.341 | 19 | −85981.86113 | −0.614 | 0.0548 |
| Our DFT code | r2scan+rvv10 | 500 | Pb3Ga2Ir3O12 | 12.300 | 88 | −85981.86685 | 0.003 | 0.0043 |
| Our DFT code | r2scan+rvv10 | 500 | Pb3Ga2Ir3O12 | 12.300 | 221 | −85981.86697 | −0.002 | 0.0140 |
| Our DFT code | r2scan+rvv10 | 500 | Pb12Ir12Ga8O48 | 12.300 | 10 | −343927.11945 | −0.883 | 0.0106 |
| Our DFT code | r2scan+rvv10 (spin) | 500 | Pb12Ir12Ga8O48 | 12.300 | 10 | −343927.11945 | −0.883 | 0.0106 |
| Our DFT code | r2scan+rvv10 | 500 | Pb12Ir12Ga8O48 | 12.300 | 10 | −343926.51625 | −0.582 | 0.0116 |
| Our DFT code | r2scan+rvv10 (spin) | 500 | Pb12Ir12Ga8O48 | 12.300 | 10 | −343926.51625 | −0.582 | 0.0116 |
| Our DFT code | r2scan+rvv10 | 500 | Pb12Ga8Ir12O48 | 12.300 | 10 | −343926.59984 | −0.038 | 0.0133 |
| Our DFT code | r2scan+rvv10 (spin) | 500 | Pb12Ga8Ir12O48 | 12.300 | 10 | −343926.60433 | −0.024 | 0.0609 |
| Our DFT code | r2scan+rvv10 | 500 | Pb3Ga2Ir3O12 | 12.300 | 302 | −85981.87086 | 0.037 | 0.0489 |
| Our DFT code | r2scan+rvv10 | 500 | Pb3Ga2Ir3O12 | 12.300 | 106 | −85981.86814 |  |  |
| Our DFT code | r2scan+rvv10 | 500 | Pb3Ga2Ir3O12 | 12.300 | 37 | −85981.87038 | 0.035 | 0.0491 |
| Our DFT code | r2scan+rvv10 | 500 | Pb12Ir12Ga8O48 | 12.300 | 76 | −343927.13272 | −0.885 | 0.0206 |
| Our DFT code | r2scan+rvv10 | 500 | Pb12Ga8Ir12O48 | 12.300 | 10 | −343927.49569 | −0.060 | 0.0199 |
| Our DFT code | r2scan+rvv10 | 500 | Pb12Ga8Ir12O48 | 12.300 | 76 | −343927.49657 | −0.058 | 0.0303 |
